# Phonons of Cu4Si in DFT: La2GaCu10Si5Sb6

Calculated with VASP (r²SCAN+rVV10) and phonopy.

## The displacements

| Run | Atom | Displacement (Å) | Energy above the undisplaced cell (meV) | Restoring force over displacement (eV/Å²) | Electronic steps |
| --- | --- | --- | --- | --- | --- |
| 1 | Si 1 | 0.0115 −0.0115 −0.0115 | 1.90 | 11.545 | 18 |
| 2 | Cu 17 | 0.0115 0.0115 0.0115 | 1.11 | 6.473 | 15 |
| 3 | Cu 17 | 0.0115 −0.0115 −0.0115 | 0.98 | 5.429 | 15 |
| 4 | Cu 17 | −0.0115 0.0115 −0.0115 | 1.37 | 7.268 | 15 |
| 5 | Cu 65 | 0.0115 −0.0115 −0.0115 | 2.36 | 10.986 | 15 |
| 6 | Si 1 | −0.0115 0.0115 0.0115 | 2.41 | 11.264 | 15 |
| 7 | Cu 17 | −0.0115 −0.0115 −0.0115 | 1.37 | 6.434 | 15 |
| 8 | Cu 17 | −0.0115 0.0115 0.0115 | 1.10 | 5.557 | 15 |
| 9 | Cu 17 | 0.0115 −0.0115 0.0115 | 1.43 | 7.185 | 15 |
| 10 | Cu 65 | −0.0115 0.0115 0.0115 | 1.99 | 11.221 | 15 |

## The run that the report quotes

```
DAV:  12    -0.821594970868E+03    0.17106E-03   -0.14844E-04 15152   0.697E-02    0.288E-01
DAV:  13    -0.821594968761E+03    0.21074E-05   -0.34661E-05 16128   0.158E-02    0.285E-01
DAV:  14    -0.821594964302E+03    0.44587E-05   -0.18342E-06  7456   0.536E-03    0.283E-01
DAV:  15    -0.821594925322E+03    0.38980E-04   -0.52811E-06  7584   0.228E-02    0.253E-01
DAV:  16    -0.821594786437E+03    0.13889E-03   -0.82629E-05 13648   0.453E-02    0.185E-01
DAV:  17    -0.821594725740E+03    0.60697E-04   -0.64494E-05 23136   0.226E-02    0.154E-01
DAV:  18    -0.821594727168E+03   -0.14282E-05   -0.18761E-06  7280   0.628E-03
   1 F= -.82159473E+03 E0= -.82156912E+03  d E =-.512153E-01
```

```
  FREE ENERGIE OF THE ION-ELECTRON SYSTEM (eV)
  ---------------------------------------------------
  free  energy   TOTEN  =      -821.59472717 eV

  energy  without entropy=     -821.54351187  energy(sigma->0) =     -821.56911952
 POSITION                                       TOTAL-FORCE (eV/Angst)
 -----------------------------------------------------------------------------------
      4.25065      4.22756      4.22756        -0.171871      0.102664      0.106318
      4.23910     -1.89594     -1.89594        -0.018680     -0.019269     -0.018657
     -1.89594      4.23910     -1.89594        -0.019050     -0.019847     -0.019628
      4.23910      4.23910     -1.89594        -0.018981     -0.018954     -0.019978
      7.30663     -1.17158     -4.23910        -0.017414      0.019598      0.022678
      1.17158     -1.17158     -4.23910        -0.011286      0.023061      0.013148
      1.17158     -1.17158    -10.37415        -0.019629      0.018920      0.018713
      1.17158      4.96346     -4.23910        -0.018012      0.018921      0.017495
      1.89594      1.17158     -7.30663         0.017736     -0.016813      0.019965
      1.89594      7.30663     -1.17158         0.020457     -0.020405      0.018857
      8.03098      1.17158     -1.17158         0.025196     -0.027530      0.016912
      1.89594      1.17158     -1.17158         0.019379     -0.019422      0.019375
      4.96346      1.89594      1.17158         0.018083      0.011657     -0.028960
      4.96346     -4.23910     -4.96346         0.019127      0.017508     -0.019954
     -1.17158      1.89594     -4.96346         0.019464      0.018837     -0.019268
      4.96346      1.89594     -4.96346         0.017749      0.021876     -0.019007
      1.83605      3.34176     -8.41299         0.014454      0.010242     -0.002034
      1.83605      9.47680     -2.27795         0.011687      0.007731     -0.002870
      7.97109      3.34176     -2.27795         0.009117      0.008656     -0.002592
      1.83605      3.34176     -2.27795         0.009059      0.008596     -0.002872
      4.90357      5.86080      2.27795         0.010226     -0.006340      0.000668
      4.90357     -0.27424     -3.85709         0.008758     -0.008735      0.002479
     -1.23147      5.86080     -3.85709         0.008765     -0.008188      0.002651
      4.90357      5.86080     -3.85709         0.008351     -0.009730      0.000518
      4.29900      0.27424     -6.92461        -0.008765      0.007404      0.002889
      4.29900      6.40928     -0.78957        -0.008924      0.008958      0.002366
     10.43404      0.27424     -0.78957        -0.010433     -0.025395     -0.013956
      4.29900      0.27424     -0.78957        -0.008359      0.008765      0.002582
      3.34176      3.85709      1.83605         0.005931     -0.004428      0.001177
      3.34176     -2.27795     -4.29900         0.008838     -0.002740      0.008998
     -2.79328      3.85709     -4.29900         0.008791     -0.002655      0.008377
      3.34176      3.85709     -4.29900         0.009629     -0.001293      0.006407
      1.23147      2.79328      0.78957        -0.008972     -0.008889     -0.002595
      7.36652      2.79328      0.78957        -0.009664     -0.008655     -0.000546
      1.23147      8.92832      0.78957        -0.008637     -0.008738     -0.002558
      1.23147      2.79328     -5.34547        -0.007405     -0.007886     -0.004000
     -0.27424      8.41299     -1.23147        -0.002693     -0.005981      0.012642
     -0.27424      2.27795     -7.36652        -0.008285      0.002652      0.008795
     -0.27424      2.27795     -1.23147        -0.008750      0.002267      0.009099
      5.86080      2.27795     -1.23147        -0.008354      0.002106      0.008418
      6.40928     -0.78957     -1.83605         0.011445      0.001446     -0.008626
      6.40928      5.34547      4.29900         0.018737      0.009959     -0.007836
      6.40928      5.34547     -1.83605         0.008414      0.002639     -0.009198
      0.27424      5.34547     -1.83605         0.008713      0.003203     -0.009037
     -3.34176      6.92461     -4.90357        -0.008362     -0.002359     -0.008534
      2.79328      6.92461     -4.90357        -0.008031     -0.004248     -0.010460
      2.79328      6.92461      1.23147        -0.008295     -0.002928     -0.008665
      2.79328      0.78957     -4.90357        -0.008587     -0.002882     -0.008931
     -2.27795      7.97109     -2.79328        -0.004393     -0.003169      0.003850
      3.85709      7.97109     -2.79328        -0.002606      0.009023      0.008754
      3.85709      7.97109      3.34176        -0.002545      0.007117      0.009422
      3.85709      1.83605     -2.79328        -0.002958      0.009199      0.008984
      5.34547      4.29900      0.27424         0.003159     -0.009043      0.006536
      5.34547     -1.83605     -5.86080         0.002970     -0.009515      0.008654
     -0.78957      4.29900     -5.86080         0.002323     -0.008525      0.008931
      5.34547      4.29900     -5.86080        -0.005385     -0.008458     -0.002235
      0.78957      1.23147     -9.47680        -0.003537     -0.009332     -0.008897
      0.78957      7.36652     -3.34176        -0.000348     -0.011042     -0.010253
      6.92461      1.23147     -3.34176        -0.003535     -0.008186     -0.009659
      0.78957      1.23147     -3.34176        -0.002580     -0.008787     -0.008920
      2.27795      4.90357     -6.40928         0.013780      0.003540     -0.016449
     -3.85709      4.90357     -6.40928         0.002882      0.009024     -0.008145
      2.27795     -1.23147     -6.40928         0.002599      0.009611     -0.008629
      2.27795      4.90357     -0.27424         0.002663      0.008823     -0.008626
      0.38343      0.38343      0.38343         0.016221      0.017036      0.017093
      6.51847      0.38343      0.38343         0.016586      0.017998      0.017651
      0.38343      6.51847      0.38343         0.018002      0.017876      0.017065
      0.38343      0.38343     -5.75161         0.017031      0.017131      0.018124
      3.45095      2.68409     -6.51847         0.021037     -0.000360     -0.027535
     -2.68409      2.68409     -6.51847         0.017342     -0.017742     -0.017362
      3.45095     -3.45095     -6.51847         0.017206     -0.016580     -0.016681
      3.45095      2.68409     -0.38343         0.018300     -0.017397     -0.016853
      5.75161      3.45095      2.68409         0.051134     -0.016822     -0.086905
      5.75161     -2.68409     -3.45095        -0.017584      0.017215     -0.017658
     -0.38343      3.45095     -3.45095        -0.017234      0.018068     -0.017755
      5.75161      3.45095     -3.45095        -0.017449      0.017502     -0.017327
      8.81913     -0.38343     -2.68409         0.019061     -0.054537      0.040854
      2.68409     -0.38343     -2.68409        -0.018176     -0.018007      0.017562
      2.68409     -0.38343     -8.81913        -0.017222     -0.017101      0.017700
      2.68409      5.75161     -2.68409        -0.017408     -0.017912      0.017941
 -----------------------------------------------------------------------------------
    total drift:                               -0.000517     -0.000301      0.001155
```

## Frequencies at the wave vectors that the supercell holds, in THz

(0.000, 0.500, 0.500): 2.16 2.16 2.31 2.31 2.70 2.70 3.19 3.19 3.36 3.36 3.70 3.70 3.78 3.78 3.89 3.89 4.10 4.10 4.45 4.45 4.64 4.64 4.77 4.77 5.01 5.01 5.04 5.04 5.19 5.19 5.21 5.21 5.51 5.51 5.67 5.67 5.81 5.81 6.05 6.05 6.20 6.20 6.44 6.44 6.94 6.94 7.21 7.21 9.00 9.00 9.19 9.19 10.91 10.91 11.06 11.06 11.11 11.11 11.15 11.15

Further known sources of error: the electrons' incomplete convergence.
